# A comparison of methods: Cs8Na8LiGaCuAgCl20 (part 1 of 2)

The nominal charges in Cs8Na8LiGaCuAgCl20 are Cs +1, Na +1, Li +1, Ga +1, Cu +1, Ag +1 and Cl -1.

VASP's OUTCAR for polymorph F3, relaxed in r2SCAN+D3(BJ)
  FREE ENERGIE OF THE ION-ELECTRON SYSTEM (eV)
  ---------------------------------------------------
  free  energy   TOTEN  =      -488.96366058 eV
  energy  without entropy=     -488.96366058  energy(sigma->0) =     -488.96366058
 Edisp (eV)   -3.82549
  in kB      -0.11633    -0.22226    -0.16829    -0.01016     0.00906    -0.05931
  external pressure =       -0.17 kB  Pullay stress =        0.00 kB
 VOLUME and BASIS-vectors are now :
 -----------------------------------------------------------------------------
  energy-cutoff  :      600.00
  volume of cell :     1160.70
      direct lattice vectors                 reciprocal lattice vectors
     9.348079964 -0.017722686 -0.006986848     0.107002130  0.000770173  0.035898041
    -0.073204708  9.921172201  0.005349620     0.000202536  0.100787771  0.015327334
    -4.185824793 -1.895183246 12.517445937     0.000059639 -0.000042644  0.079901988
  length of vectors
     9.348099375  9.921443715 13.334140450     0.112865930  0.101946765  0.079902022

VASP's OUTCAR for polymorph F3, relaxed in r2SCAN+D4
  FREE ENERGIE OF THE ION-ELECTRON SYSTEM (eV)
  ---------------------------------------------------
  free  energy   TOTEN  =      -487.11773716 eV
  energy  without entropy=     -487.11773716  energy(sigma->0) =     -487.11773716
  Edisp (eV):   -1.94235
  in kB      -0.89248    -0.96993    -0.95007    -0.13640     0.09931    -0.05904
  external pressure =       -0.94 kB  Pullay stress =        0.00 kB
 VOLUME and BASIS-vectors are now :
 -----------------------------------------------------------------------------
  energy-cutoff  :      600.00
  volume of cell :     1177.48
      direct lattice vectors                 reciprocal lattice vectors
     9.397957890 -0.002642526  0.002781375     0.106395727  0.000606216  0.035609270
    -0.057474760  9.961407825  0.002142938     0.000023703  0.100384266  0.015283186
    -4.198117536 -1.913663451 12.575990828    -0.000023535 -0.000017239  0.079506118
  length of vectors
     9.397958673  9.961573862 13.395590467     0.112198210  0.101541012  0.079506123

VASP's OUTCAR for polymorph F3, relaxed in r2SCAN+rVV10
  FREE ENERGIE OF THE ION-ELECTRON SYSTEM (eV)
  ---------------------------------------------------
  free  energy   TOTEN  =      -473.81621106 eV
  energy  without entropy=     -473.81621106  energy(sigma->0) =     -473.81621106
  in kB      -0.62688    -0.62295    -0.65402    -0.12333    -0.01018     0.09501
  external pressure =       -0.63 kB  Pullay stress =        0.00 kB
 VOLUME and BASIS-vectors are now :
 -----------------------------------------------------------------------------
  energy-cutoff  :      600.00
  volume of cell :     1154.24
      direct lattice vectors                 reciprocal lattice vectors
     9.323477456 -0.037301553  0.051212363     0.107451024  0.000287296 -0.035274315
    -0.014804172  9.904898637  0.035575986     0.000486731  0.101014877 -0.015035720
     4.107841493  1.844978776 12.528147680    -0.000440619 -0.000288025  0.080007150
  length of vectors
     9.323692723  9.904973590 13.312880706     0.113093246  0.102128914  0.080008882

VASP's OUTCAR for polymorph S250, relaxed in r2SCAN+D3(BJ)
  FREE ENERGIE OF THE ION-ELECTRON SYSTEM (eV)
  ---------------------------------------------------
  free  energy   TOTEN  =      -488.95329014 eV
  energy  without entropy=     -488.95329014  energy(sigma->0) =     -488.95329014
 Edisp (eV)   -3.72870
  in kB      -0.66435    -0.67956    -0.70120     0.00049    -0.00017     0.00894
  external pressure =       -0.68 kB  Pullay stress =        0.00 kB
 VOLUME and BASIS-vectors are now :
 -----------------------------------------------------------------------------
  energy-cutoff  :      600.00
  volume of cell :     1190.07
      direct lattice vectors                 reciprocal lattice vectors
     9.398869666 -0.001752432  0.014123961     0.106433675 -0.006996324 -0.026090579
     0.658743134 10.059705215 -0.010291203     0.000052429  0.099379981 -0.022558305
     3.273527223  2.855681253 12.588232017    -0.000119375  0.000089096  0.079450105
  length of vectors
     9.398880442 10.081255747 13.316699336     0.109807987  0.101908098  0.079450244

VASP's OUTCAR for polymorph S250, relaxed in r2SCAN+D4
  FREE ENERGIE OF THE ION-ELECTRON SYSTEM (eV)
  ---------------------------------------------------
  free  energy   TOTEN  =      -487.15322020 eV
  energy  without entropy=     -487.15322020  energy(sigma->0) =     -487.15322020
  Edisp (eV):   -1.87898
  in kB      -0.84015    -0.79138    -0.85325     0.01595     0.00025    -0.00814
  external pressure =       -0.83 kB  Pullay stress =        0.00 kB
 VOLUME and BASIS-vectors are now :
 -----------------------------------------------------------------------------
  energy-cutoff  :      600.00
  volume of cell :     1211.80
      direct lattice vectors                 reciprocal lattice vectors
     9.449273373 -0.000212772  0.031767519     0.105915707 -0.007025829 -0.026063313
     0.663938529 10.097856887 -0.023953060     0.000076905  0.098973167 -0.022212635
     3.315025523  2.848522694 12.703682026    -0.000264714  0.000204185  0.078740628
  length of vectors
     9.449326775 10.119688821 13.434545499     0.109301398  0.101435176  0.078741338

VASP's OUTCAR for polymorph S250, relaxed in r2SCAN+rVV10
  FREE ENERGIE OF THE ION-ELECTRON SYSTEM (eV)
  ---------------------------------------------------
  free  energy   TOTEN  =      -473.78198130 eV
  energy  without entropy=     -473.78198130  energy(sigma->0) =     -473.78198130
  in kB      -0.61377    -0.70129    -0.64720    -0.03900     0.00369     0.00228
  external pressure =       -0.65 kB  Pullay stress =        0.00 kB
 VOLUME and BASIS-vectors are now :
 -----------------------------------------------------------------------------
  energy-cutoff  :      600.00
  volume of cell :     1181.23
      direct lattice vectors                 reciprocal lattice vectors
     9.374182496  0.009782093 -0.028756878     0.106602036 -0.006779685 -0.026407029
     0.648500725 10.062716621  0.034439778    -0.000172581  0.099464610 -0.022423761
     3.282144952  2.829008830 12.523315278     0.000245261 -0.000289101  0.079852089
  length of vectors
     9.374231708 10.083650385 13.251761845     0.110033128  0.101961088  0.079852989

VASP's OUTCAR for polymorph S353, relaxed in r2SCAN+D3(BJ)
  FREE ENERGIE OF THE ION-ELECTRON SYSTEM (eV)
  ---------------------------------------------------
  free  energy   TOTEN  =      -489.01888609 eV
  energy  without entropy=     -489.01888609  energy(sigma->0) =     -489.01888609
 Edisp (eV)   -3.68977
  in kB      -0.71225    -0.69396    -0.64599     0.00522     0.02003     0.01915
  external pressure =       -0.68 kB  Pullay stress =        0.00 kB
 VOLUME and BASIS-vectors are now :
 -----------------------------------------------------------------------------
  energy-cutoff  :      600.00
  volume of cell :     1201.83
      direct lattice vectors                 reciprocal lattice vectors
     9.177510320  0.009679501  0.004091051     0.108974303 -0.000887773 -0.025468479
     0.082391480 10.069628095  0.001531826    -0.000094071  0.099312946 -0.023946530
     3.065393945  3.139118227 13.006758009    -0.000034265 -0.000011417  0.076893940
  length of vectors
     9.177516336 10.069965276 13.726851685     0.111914388  0.102159221  0.076893949

VASP's OUTCAR for polymorph S353, relaxed in r2SCAN+D4
  FREE ENERGIE OF THE ION-ELECTRON SYSTEM (eV)
  ---------------------------------------------------
  free  energy   TOTEN  =      -487.24021193 eV
  energy  without entropy=     -487.24021193  energy(sigma->0) =     -487.24021193
  Edisp (eV):   -1.86607
  in kB      -0.78631    -0.76349    -0.66702     0.00937     0.01833     0.01791
  external pressure =       -0.74 kB  Pullay stress =        0.00 kB
 VOLUME and BASIS-vectors are now :
 -----------------------------------------------------------------------------
  energy-cutoff  :      600.00
  volume of cell :     1221.62
      direct lattice vectors                 reciprocal lattice vectors
     9.235121063  0.025744078  0.005432078     0.108300155 -0.001064682 -0.025336426
     0.100466935 10.113018560  0.004477307    -0.000261663  0.098895597 -0.023836627
     3.091961307  3.161716387 13.083679040    -0.000044874 -0.000033401  0.076449778
  length of vectors
     9.235158543 10.113518579 13.810841120     0.111229454  0.101728032  0.076449798

VASP's OUTCAR for polymorph S353, relaxed in r2SCAN+rVV10
  FREE ENERGIE OF THE ION-ELECTRON SYSTEM (eV)
  ---------------------------------------------------
  free  energy   TOTEN  =      -473.83286920 eV
  energy  without entropy=     -473.83286920  energy(sigma->0) =     -473.83286920
  in kB      -0.64870    -0.64689    -0.53949     0.00391     0.01285     0.08458
  external pressure =       -0.61 kB  Pullay stress =        0.00 kB
 VOLUME and BASIS-vectors are now :
 -----------------------------------------------------------------------------
  energy-cutoff  :      600.00
  volume of cell :     1192.89
      direct lattice vectors                 reciprocal lattice vectors
     9.161196537 -0.010672705  0.026390094     0.109227703 -0.000819043 -0.025206224
     0.083255800 10.050917427  0.034186190     0.000184236  0.099572448 -0.023687620
     3.017115836  3.080880357 12.974146980    -0.000222660 -0.000260702  0.077190045
  length of vectors
     9.161240764 10.051320379 13.671989672     0.112101363  0.102351403  0.077190806

VASP's OUTCAR for polymorph S227, relaxed in r2SCAN+D3(BJ)
  FREE ENERGIE OF THE ION-ELECTRON SYSTEM (eV)
  ---------------------------------------------------
  free  energy   TOTEN  =      -488.98953912 eV
  energy  without entropy=     -488.98953912  energy(sigma->0) =     -488.98953912
 Edisp (eV)   -3.99590
  in kB      -0.65938    -0.67374    -0.65671    -0.01970     0.01439    -0.00079
  external pressure =       -0.66 kB  Pullay stress =        0.00 kB
 VOLUME and BASIS-vectors are now :
 -----------------------------------------------------------------------------
  energy-cutoff  :      600.00
  volume of cell :     1116.27
      direct lattice vectors                 reciprocal lattice vectors
    10.031960435 -0.000000000 -0.000000000     0.099681414  0.042302681  0.021948361
    -3.932673384  9.266893581  0.000000000     0.000000000  0.107911027  0.019748800
    -1.711292269 -2.197479117 12.007424741    -0.000000000 -0.000000000  0.083281805
  length of vectors
    10.031960435 10.066838460 12.326219397     0.110488152  0.109703258  0.083281805

VASP's OUTCAR for polymorph S227, relaxed in r2SCAN+D4
  FREE ENERGIE OF THE ION-ELECTRON SYSTEM (eV)
  ---------------------------------------------------
  free  energy   TOTEN  =      -487.05267383 eV
  energy  without entropy=     -487.05267383  energy(sigma->0) =     -487.05267383
  Edisp (eV):   -2.01505
  in kB      -0.64683    -0.66746    -0.63410    -0.02926     0.01261    -0.00178
  external pressure =       -0.65 kB  Pullay stress =        0.00 kB
 VOLUME and BASIS-vectors are now :
 -----------------------------------------------------------------------------
  energy-cutoff  :      600.00
  volume of cell :     1132.03
      direct lattice vectors                 reciprocal lattice vectors
    10.082926256 -0.000000000 -0.000000000     0.099177558  0.042262979  0.021913204
    -3.966248685  9.307504380  0.000000000     0.000000000  0.107440186  0.019631524
    -1.725979077 -2.204075830 12.062553749    -0.000000000 -0.000000000  0.082901185
  length of vectors
    10.082926256 10.117349772 12.383140030     0.110011526  0.109219001  0.082901185

VASP's OUTCAR for polymorph S227, relaxed in r2SCAN+rVV10
  FREE ENERGIE OF THE ION-ELECTRON SYSTEM (eV)
  ---------------------------------------------------
  free  energy   TOTEN  =      -473.89159572 eV
  energy  without entropy=     -473.89159572  energy(sigma->0) =     -473.89159572
  in kB      -0.75528    -0.80393    -0.80322     0.05528    -0.02343     0.02558
  external pressure =       -0.79 kB  Pullay stress =        0.00 kB
 VOLUME and BASIS-vectors are now :
 -----------------------------------------------------------------------------
  energy-cutoff  :      600.00
  volume of cell :     1110.89
      direct lattice vectors                 reciprocal lattice vectors
    10.010364799 -0.005093281  0.002838660     0.099911661  0.042131591  0.021987266
    -3.904263955  9.258755195 -0.000208825     0.000049361  0.108027140  0.019760875
    -1.713725796 -2.192064994 11.987683077    -0.000023658 -0.000008095  0.083414093
  length of vectors
    10.010366497 10.048274720 12.306362200     0.110638379  0.109819659  0.083414097

VASP's OUTCAR for polymorph S383, relaxed in r2SCAN+D3(BJ)
  FREE ENERGIE OF THE ION-ELECTRON SYSTEM (eV)
  ---------------------------------------------------
  free  energy   TOTEN  =      -488.89243456 eV
  energy  without entropy=     -488.89243456  energy(sigma->0) =     -488.89243456
 Edisp (eV)   -3.74247
  in kB      -0.73963    -0.73200    -0.73920    -0.01580    -0.00623     0.02353
  external pressure =       -0.74 kB  Pullay stress =        0.00 kB
 VOLUME and BASIS-vectors are now :
 -----------------------------------------------------------------------------
  energy-cutoff  :      600.00
  volume of cell :     1185.04
      direct lattice vectors                 reciprocal lattice vectors
     9.312955716 -0.007580847  0.008226206     0.107395391 -0.005451230 -0.025509758
     0.507702578 10.063436136 -0.013061366     0.000103894  0.099330544 -0.026081908
     3.171252472  3.316241636 12.642233126    -0.000069774  0.000106171  0.079089602
  length of vectors
     9.312962435 10.076243316 13.449176898     0.110518024  0.102697779  0.079089704

VASP's OUTCAR for polymorph S383, relaxed in r2SCAN+D4
  FREE ENERGIE OF THE ION-ELECTRON SYSTEM (eV)
  ---------------------------------------------------
  free  energy   TOTEN  =      -487.08620681 eV
  energy  without entropy=     -487.08620681  energy(sigma->0) =     -487.08620681
  Edisp (eV):   -1.88998
  in kB      -0.65609    -0.66283    -0.70461    -0.04641    -0.02716    -0.01404
  external pressure =       -0.67 kB  Pullay stress =        0.00 kB
 VOLUME and BASIS-vectors are now :
 -----------------------------------------------------------------------------
  energy-cutoff  :      600.00
  volume of cell :     1204.73
      direct lattice vectors                 reciprocal lattice vectors
     9.366212911 -0.013588756  0.014920356     0.106799452 -0.005374538 -0.025430837
     0.504153543 10.109229685 -0.019233123     0.000184621  0.098861103 -0.025857539
     3.196260489  3.321291013 12.721109684    -0.000124984  0.000155772  0.078600228
  length of vectors
     9.366234653 10.121811376 13.530472523     0.109916951  0.102186908  0.078600481

VASP's OUTCAR for polymorph S383, relaxed in r2SCAN+rVV10
  FREE ENERGIE OF THE ION-ELECTRON SYSTEM (eV)
  ---------------------------------------------------
  free  energy   TOTEN  =      -473.72752149 eV
  energy  without entropy=     -473.72752149  energy(sigma->0) =     -473.72752149
  in kB      -0.77252    -0.78818    -0.66475    -0.03753    -0.00724     0.00950
  external pressure =       -0.74 kB  Pullay stress =        0.00 kB
 VOLUME and BASIS-vectors are now :
 -----------------------------------------------------------------------------
  energy-cutoff  :      600.00
  volume of cell :     1176.21
      direct lattice vectors                 reciprocal lattice vectors
     9.290926770  0.003044427  0.004757977     0.107646708 -0.005435802 -0.025458382
     0.511381719 10.050977053  0.016239571    -0.000019221  0.099536055 -0.026156836
     3.147798539  3.312440666 12.602700803    -0.000040616 -0.000126208  0.079391388
  length of vectors
     9.290928487 10.063990993 13.405557293     0.110749677  0.102915532  0.079391498

VASP's OUTCAR for polymorph S423, relaxed in r2SCAN+D3(BJ)
  FREE ENERGIE OF THE ION-ELECTRON SYSTEM (eV)
  ---------------------------------------------------
  free  energy   TOTEN  =      -488.91242836 eV
  energy  without entropy=     -488.91242836  energy(sigma->0) =     -488.91242836
 Edisp (eV)   -3.79627
  in kB      -0.67266    -0.68564    -0.68968    -0.01549     0.01107     0.00065
  external pressure =       -0.68 kB  Pullay stress =        0.00 kB
 VOLUME and BASIS-vectors are now :
 -----------------------------------------------------------------------------
  energy-cutoff  :      600.00
  volume of cell :     1168.13
      direct lattice vectors                 reciprocal lattice vectors
     9.287163910 -0.005093055 -0.006421890     0.107708139  0.008516509  0.040450339
    -0.808500176 10.227182316 -0.000441139     0.000071144  0.097785359  0.025335775
    -4.368438025 -3.184317563 12.302383911     0.000056227  0.000007952  0.081307083
  length of vectors
     9.287167527 10.259090157 13.437699915     0.115368124  0.101014271  0.081307102

VASP's OUTCAR for polymorph S423, relaxed in r2SCAN+D4
  FREE ENERGIE OF THE ION-ELECTRON SYSTEM (eV)
  ---------------------------------------------------
  free  energy   TOTEN  =      -487.07921207 eV
  energy  without entropy=     -487.07921207  energy(sigma->0) =     -487.07921207
  Edisp (eV):   -1.92437
  in kB      -0.39939    -0.54892    -0.39589     0.02643     0.03709    -0.03159
  external pressure =       -0.45 kB  Pullay stress =        0.00 kB
 VOLUME and BASIS-vectors are now :
 -----------------------------------------------------------------------------
  energy-cutoff  :      600.00
  volume of cell :     1183.78
      direct lattice vectors                 reciprocal lattice vectors
     9.330903527 -0.005792285 -0.006986556     0.107206207  0.008522776  0.040278018
    -0.813051914 10.268391808 -0.008714353     0.000079413  0.097413991  0.025298512
    -4.389487991 -3.206809572 12.361861327     0.000060646  0.000073488  0.080934565
  length of vectors
     9.330907941 10.300533951 13.504327007     0.114839572  0.100645450  0.080934621

VASP's OUTCAR for polymorph S423, relaxed in r2SCAN+rVV10
  FREE ENERGIE OF THE ION-ELECTRON SYSTEM (eV)
  ---------------------------------------------------
  free  energy   TOTEN  =      -473.76577382 eV
  energy  without entropy=     -473.76577382  energy(sigma->0) =     -473.76577382
  in kB      -0.66074    -0.63879    -0.66297     0.04443     0.01033    -0.00334
  external pressure =       -0.65 kB  Pullay stress =        0.00 kB
 VOLUME and BASIS-vectors are now :
 -----------------------------------------------------------------------------
  energy-cutoff  :      600.00
  volume of cell :     1160.42
      direct lattice vectors                 reciprocal lattice vectors
     9.264977603 -0.020229309 -0.024408434     0.108057247  0.008267457  0.040180044
    -0.778706267 10.209575576 -0.006529770     0.000280604  0.097984851  0.025303832
    -4.325850904 -3.159805020 12.283786667     0.000214864  0.000068514  0.081501412
  length of vectors
     9.265031839 10.239231393 13.401073415     0.115581813  0.101199771  0.081501724

VASP's OUTCAR for polymorph S412, relaxed in r2SCAN+D3(BJ)
  FREE ENERGIE OF THE ION-ELECTRON SYSTEM (eV)
  ---------------------------------------------------
  free  energy   TOTEN  =      -488.86560207 eV
  energy  without entropy=     -488.86560207  energy(sigma->0) =     -488.86560207
 Edisp (eV)   -4.00506
  in kB      -0.64626    -0.64163    -0.63399    -0.00130     0.01677     0.01066
  external pressure =       -0.64 kB  Pullay stress =        0.00 kB
 VOLUME and BASIS-vectors are now :
 -----------------------------------------------------------------------------
  energy-cutoff  :      600.00
  volume of cell :     1114.03
      direct lattice vectors                 reciprocal lattice vectors
    10.021870284 -0.000272376  0.006917678     0.099768373  0.040414548  0.021006979
    -3.765048515  9.298012371 -0.006769592    -0.000010957  0.107560071  0.020108387
    -1.611823594 -2.235201536 11.955249358    -0.000057735  0.000037520  0.083644496
  length of vectors
    10.021872676 10.031384261 12.268744370     0.109673867  0.109423564  0.083644524

VASP's OUTCAR for polymorph S412, relaxed in r2SCAN+D4
  FREE ENERGIE OF THE ION-ELECTRON SYSTEM (eV)
  ---------------------------------------------------
  free  energy   TOTEN  =      -486.92191172 eV
  energy  without entropy=     -486.92191172  energy(sigma->0) =     -486.92191172
  Edisp (eV):   -2.01573
  in kB      -1.08035    -1.10492    -1.28327    -0.01451    -0.03292     0.09394
  external pressure =       -1.16 kB  Pullay stress =        0.00 kB
 VOLUME and BASIS-vectors are now :
 -----------------------------------------------------------------------------
  energy-cutoff  :      600.00
  volume of cell :     1132.00
      direct lattice vectors                 reciprocal lattice vectors
    10.083874389 -0.005975648  0.000343307     0.099191374  0.040254149  0.020953790
    -3.793631823  9.347876966  0.000225395     0.000062729  0.107001138  0.019961725
    -1.628422244 -2.239904660 12.011711916    -0.000002836 -0.000003158  0.083251106
  length of vectors
    10.083876165 10.088332183 12.326806360     0.109079725  0.108847223  0.083251107

VASP's OUTCAR for polymorph S412, relaxed in r2SCAN+rVV10
  FREE ENERGIE OF THE ION-ELECTRON SYSTEM (eV)
  ---------------------------------------------------
  free  energy   TOTEN  =      -473.77203703 eV
  energy  without entropy=     -473.77203703  energy(sigma->0) =     -473.77203703
  in kB      -0.69201    -0.67100    -0.75712     0.03299    -0.04288     0.09336
  external pressure =       -0.71 kB  Pullay stress =        0.00 kB
 VOLUME and BASIS-vectors are now :
 -----------------------------------------------------------------------------
  energy-cutoff  :      600.00
  volume of cell :     1109.66
      direct lattice vectors                 reciprocal lattice vectors
    10.008419142 -0.002786135  0.005755017     0.099914985  0.040435810  0.021131470
    -3.757157132  9.285935944 -0.004166300     0.000018448  0.107706202  0.020060714
    -1.625448965 -2.223729003 11.940721198    -0.000048149  0.000018092  0.083743850
  length of vectors
    10.008421185 10.017227831 12.254300378     0.109838964  0.109558471  0.083743866
